# Tests for magnetic moments: SrMnAg2I8

The nominal charges in SrMnAg2I8 are Sr +2, Mn +4, Ag +1 and I -1.

Our DFT code, spin-polarised r²SCAN+U with U in eV of Mn 2.52, polymorph F1 (state F1-1), seeded moments: free atoms (some lines and columns)
Crystal: 24 atoms, lattice volume = 863.212 Å³
Starting moments: Σ|m| = 6 μB on 2 of 24 sites
SCF iter   1: F=-164664.908214 eV  dr2=1.25e3  M=0.094 μB ∫|m|=0.700 μB
SCF iter   2: F=-165734.672078 eV  dr2=8.57e1  M=9.328 μB ∫|m|=9.406 μB
SCF iter   9: F=-165799.912638 eV  dr2=2.06e-1  M=10.000 μB ∫|m|=10.060 μB
SCF iter  16: F=-165800.019711 eV  dr2=1.05e-5  M=10.000 μB ∫|m|=10.056 μB
SCF converged after 16 iterations
Magnetization: 10.0000 μB (204.0000 up, 194.0000 down)
Absolute magnetization: 10.0537 μB (∫|ρ↑−ρ↓|, with the PAW one-centre terms)
E sigma→0 (E₀):  -165800.019711 eV

Our DFT code, spin-polarised r²SCAN+U with U in eV of Mn 2.52, polymorph F1 (state F1-1), seeded moments: nominal charges (some lines and columns)
Crystal: 24 atoms, lattice volume = 863.212 Å³
Starting moments: Σ|m| = 5.7 μB on 2 of 24 sites
SCF iter   1: dr2=1.25e3  M=0.080 μB ∫|m|=0.782 μB
SCF iter   2: dr2=2.64e2  M=6.250 μB ∫|m|=6.407 μB
SCF iter  11: F=-165799.711419 eV  dr2=5.26e-1  M=10.000 μB ∫|m|=10.066 μB
SCF iter  21: F=-165800.019712 eV  dr2=5.24e-6  M=10.000 μB ∫|m|=10.056 μB
SCF converged after 21 iterations
Magnetization: 10.0000 μB (204.0000 up, 194.0000 down)
Absolute magnetization: 10.0538 μB (∫|ρ↑−ρ↓|, with the PAW one-centre terms)
E sigma→0 (E₀):  -165800.019712 eV

Our DFT code, spin-polarised r²SCAN+U with U in eV of Mn 2.52, polymorph F1 (state F1-1), seeded moments: last state (some lines and columns)
Crystal: 24 atoms, lattice volume = 863.212 Å³
Starting moments: Σ|m| = 9.56 μB on 2 of 24 sites
SCF iter   1: dr2=1.25e3  M=0.227 μB ∫|m|=1.302 μB
SCF iter   2: dr2=6.59e1  M=9.989 μB ∫|m|=10.003 μB
SCF iter   8: dr2=2.14e-2  M=10.000 μB ∫|m|=10.055 μB
SCF iter  14: F=-165800.019711 eV  dr2=7.48e-6  M=10.000 μB ∫|m|=10.056 μB
SCF converged after 14 iterations
Magnetization: 10.0000 μB (204.0000 up, 194.0000 down)
Absolute magnetization: 10.0538 μB (∫|ρ↑−ρ↓|, with the PAW one-centre terms)
E sigma→0 (E₀):  -165800.019711 eV

Our DFT code, spin-polarised r²SCAN+U with U in eV of Mn 2.52, polymorph S143, seeded moments: free atoms (some lines and columns)
Crystal: 24 atoms, lattice volume = 878.746 Å³
Starting moments: Σ|m| = 6 μB on 2 of 24 sites
SCF iter   1: F=-164713.352964 eV  dr2=1.20e3  M=0.406 μB ∫|m|=0.848 μB
SCF iter   2: F=-165749.654148 eV  dr2=6.90e1  M=9.908 μB ∫|m|=9.933 μB
SCF iter   8: F=-165799.799723 eV  dr2=1.22e-1  M=10.000 μB ∫|m|=10.059 μB
SCF iter  14: F=-165799.857715 eV  dr2=2.26e-5  M=10.000 μB ∫|m|=10.067 μB
SCF converged after 14 iterations
Magnetization: 10.0000 μB (204.0000 up, 194.0000 down)
Absolute magnetization: 10.0656 μB (∫|ρ↑−ρ↓|, with the PAW one-centre terms)
E sigma→0 (E₀):  -165799.857715 eV

Our DFT code, spin-polarised r²SCAN+U with U in eV of Mn 2.52, polymorph S143, seeded moments: nominal charges (some lines and columns)
Crystal: 24 atoms, lattice volume = 878.746 Å³
Starting moments: Σ|m| = 5.7 μB on 2 of 24 sites
SCF iter   1: dr2=1.20e3  M=0.366 μB ∫|m|=0.856 μB
SCF iter   2: dr2=2.55e2  M=5.778 μB ∫|m|=6.302 μB
SCF iter  10: F=-165799.479234 eV  dr2=6.39e-1  M=10.000 μB ∫|m|=10.073 μB
SCF iter  19: F=-165799.857717 eV  dr2=1.95e-5  M=10.000 μB ∫|m|=10.067 μB
SCF converged after 19 iterations
Magnetization: 10.0000 μB (204.0000 up, 194.0000 down)
Absolute magnetization: 10.0656 μB (∫|ρ↑−ρ↓|, with the PAW one-centre terms)
E sigma→0 (E₀):  -165799.857717 eV

Our DFT code, spin-polarised r²SCAN+U with U in eV of Mn 2.52, polymorph S143, seeded moments: last state (some lines and columns)
Crystal: 24 atoms, lattice volume = 878.746 Å³
Starting moments: Σ|m| = 9.56 μB on 2 of 24 sites
SCF iter   1: dr2=1.19e3  M=0.512 μB ∫|m|=1.397 μB
SCF iter   2: dr2=6.28e1  M=9.998 μB ∫|m|=10.013 μB
SCF iter   8: dr2=2.07e-2  M=10.000 μB ∫|m|=10.067 μB
SCF iter  14: F=-165799.857718 eV  dr2=6.04e-6  M=10.000 μB ∫|m|=10.067 μB
SCF converged after 14 iterations
Magnetization: 10.0000 μB (204.0000 up, 194.0000 down)
Absolute magnetization: 10.0655 μB (∫|ρ↑−ρ↓|, with the PAW one-centre terms)
E sigma→0 (E₀):  -165799.857718 eV

Our DFT code, spin-polarised r²SCAN+U with U in eV of Mn 2.53, polymorph F3 (state F3-1), seeded moments: free atoms (some lines and columns)
Crystal: 48 atoms, lattice volume = 1722.250 Å³
Starting moments: Σ|m| = 12 μB on 4 of 48 sites
SCF iter   1: F=-329405.107321 eV  dr2=2.43e3  M=0.765 μB ∫|m|=1.849 μB
SCF iter   2: F=-331489.598928 eV  dr2=1.51e2  M=19.879 μB ∫|m|=19.948 μB
SCF iter   8: F=-331599.814893 eV  dr2=3.10e-1  M=20.000 μB ∫|m|=20.113 μB
SCF iter  15: F=-331599.965278 eV  dr2=1.14e-5  M=20.000 μB ∫|m|=20.125 μB
SCF converged after 15 iterations
Magnetization: 20.0000 μB (408.0000 up, 388.0000 down)
Absolute magnetization: 20.1221 μB (∫|ρ↑−ρ↓|, with the PAW one-centre terms)
E sigma→0 (E₀):  -331599.965278 eV

Our DFT code, spin-polarised r²SCAN+U with U in eV of Mn 2.53, polymorph F3 (state F3-1), seeded moments: nominal charges (some lines and columns)
Crystal: 48 atoms, lattice volume = 1722.250 Å³
Starting moments: Σ|m| = 11.4 μB on 4 of 48 sites
SCF iter   1: dr2=2.42e3  M=0.644 μB ∫|m|=1.689 μB
SCF iter   2: dr2=5.09e2  M=11.912 μB ∫|m|=12.360 μB
SCF iter   9: dr2=2.20e-2  M=20.000 μB ∫|m|=20.133 μB
SCF iter  16: F=-331599.965273 eV  dr2=2.94e-5  M=20.000 μB ∫|m|=20.125 μB
SCF converged after 16 iterations
Magnetization: 20.0000 μB (408.0000 up, 388.0000 down)
Absolute magnetization: 20.1220 μB (∫|ρ↑−ρ↓|, with the PAW one-centre terms)
E sigma→0 (E₀):  -331599.965273 eV

Our DFT code, spin-polarised r²SCAN+U with U in eV of Mn 2.53, polymorph F3 (state F3-1), seeded moments: last state (some lines and columns)
Crystal: 48 atoms, lattice volume = 1722.250 Å³
Starting moments: Σ|m| = 19.11 μB on 4 of 48 sites
SCF iter   1: dr2=2.43e3  M=1.067 μB ∫|m|=3.169 μB
SCF iter   2: dr2=1.41e2  M=19.907 μB ∫|m|=20.002 μB
SCF iter   8: dr2=4.56e-2  M=20.000 μB ∫|m|=20.124 μB
SCF iter  14: F=-331599.965278 eV  dr2=1.05e-5  M=20.000 μB ∫|m|=20.125 μB
SCF converged after 14 iterations
Magnetization: 20.0000 μB (408.0000 up, 388.0000 down)
Absolute magnetization: 20.1220 μB (∫|ρ↑−ρ↓|, with the PAW one-centre terms)
E sigma→0 (E₀):  -331599.965278 eV

Our DFT code, spin-polarised r²SCAN+U with U in eV of Mn 2.53, polymorph S11, seeded moments: free atoms (some lines and columns)
Crystal: 48 atoms, lattice volume = 1729.835 Å³
Starting moments: Σ|m| = 12 μB on 4 of 48 sites
SCF iter   1: F=-329390.701848 eV  dr2=2.45e3  M=0.975 μB ∫|m|=1.887 μB
SCF iter   2: F=-331478.808427 eV  dr2=1.62e2  M=19.086 μB ∫|m|=19.152 μB
SCF iter  12: F=-331596.486308 eV  dr2=5.70e0  M=20.000 μB ∫|m|=20.087 μB
SCF iter  23: F=-331600.046524 eV  dr2=2.93e-5  M=20.000 μB ∫|m|=20.134 μB
SCF converged after 23 iterations
Magnetization: 20.0000 μB (408.0000 up, 388.0000 down)
Absolute magnetization: 20.1314 μB (∫|ρ↑−ρ↓|, with the PAW one-centre terms)
E sigma→0 (E₀):  -331600.046524 eV

Our DFT code, spin-polarised r²SCAN+U with U in eV of Mn 2.53, polymorph S11, seeded moments: nominal charges (some lines and columns)
Crystal: 48 atoms, lattice volume = 1729.835 Å³
Starting moments: Σ|m| = 11.4 μB on 4 of 48 sites
SCF iter   1: dr2=2.43e3  M=0.857 μB ∫|m|=1.863 μB
SCF iter   2: dr2=5.35e2  M=11.738 μB ∫|m|=12.517 μB
SCF iter  10: F=-331599.626013 eV  dr2=5.46e-1  M=20.000 μB ∫|m|=20.182 μB
SCF iter  19: F=-331600.046528 eV  dr2=7.95e-6  M=20.000 μB ∫|m|=20.134 μB
SCF converged after 19 iterations
Magnetization: 20.0000 μB (408.0000 up, 388.0000 down)
Absolute magnetization: 20.1315 μB (∫|ρ↑−ρ↓|, with the PAW one-centre terms)
E sigma→0 (E₀):  -331600.046528 eV

Our DFT code, spin-polarised r²SCAN+U with U in eV of Mn 2.53, polymorph S11, seeded moments: last state (some lines and columns)
Crystal: 48 atoms, lattice volume = 1729.835 Å³
Starting moments: Σ|m| = 19.11 μB on 4 of 48 sites
SCF iter   1: dr2=2.44e3  M=1.195 μB ∫|m|=2.694 μB
SCF iter   2: dr2=1.29e2  M=20.000 μB ∫|m|=20.028 μB
SCF iter   8: dr2=4.66e-2  M=20.000 μB ∫|m|=20.135 μB
SCF iter  14: F=-331600.046523 eV  dr2=1.67e-5  M=20.000 μB ∫|m|=20.134 μB
SCF converged after 14 iterations
Magnetization: 20.0000 μB (408.0000 up, 388.0000 down)
Absolute magnetization: 20.1313 μB (∫|ρ↑−ρ↓|, with the PAW one-centre terms)
E sigma→0 (E₀):  -331600.046523 eV

Our DFT code, spin-polarised r²SCAN+U with U in eV of Mn 2.53, polymorph S14, seeded moments: free atoms (some lines and columns)
Crystal: 48 atoms, lattice volume = 1725.453 Å³
Starting moments: Σ|m| = 12 μB on 4 of 48 sites
SCF iter   1: F=-329407.702610 eV  dr2=2.43e3  M=0.887 μB ∫|m|=1.762 μB
SCF iter   2: F=-331385.900919 eV  dr2=2.62e2  M=17.261 μB ∫|m|=17.432 μB
SCF iter   9: F=-331598.746697 eV  dr2=2.06e0  M=20.000 μB ∫|m|=20.148 μB
SCF iter  17: F=-331600.004522 eV  dr2=2.20e-5  M=20.000 μB ∫|m|=20.129 μB
SCF converged after 17 iterations
Magnetization: 20.0000 μB (408.0000 up, 388.0000 down)
Absolute magnetization: 20.1265 μB (∫|ρ↑−ρ↓|, with the PAW one-centre terms)
E sigma→0 (E₀):  -331600.004522 eV

Our DFT code, spin-polarised r²SCAN+U with U in eV of Mn 2.53, polymorph S14, seeded moments: nominal charges (some lines and columns)
Crystal: 48 atoms, lattice volume = 1725.453 Å³
Starting moments: Σ|m| = 11.4 μB on 4 of 48 sites
SCF iter   1: dr2=2.44e3  M=0.826 μB ∫|m|=1.771 μB
SCF iter   2: dr2=2.10e3  M=0.185 μB ∫|m|=0.890 μB
SCF iter  10: F=-331599.457774 eV  dr2=8.22e-1  M=20.000 μB ∫|m|=20.156 μB
SCF iter  19: F=-331600.004519 eV  dr2=3.74e-5  M=20.000 μB ∫|m|=20.129 μB
SCF converged after 19 iterations
Magnetization: 20.0000 μB (408.0000 up, 388.0000 down)
Absolute magnetization: 20.1265 μB (∫|ρ↑−ρ↓|, with the PAW one-centre terms)
E sigma→0 (E₀):  -331600.004519 eV

Our DFT code, spin-polarised r²SCAN+U with U in eV of Mn 2.53, polymorph S14, seeded moments: last state (some lines and columns)
Crystal: 48 atoms, lattice volume = 1725.453 Å³
Starting moments: Σ|m| = 19.1 μB on 4 of 48 sites
SCF iter   1: dr2=2.42e3  M=1.077 μB ∫|m|=2.984 μB
SCF iter   2: dr2=1.84e2  M=18.165 μB ∫|m|=18.417 μB
SCF iter  11: F=-331599.753025 eV  dr2=6.47e-1  M=20.000 μB ∫|m|=20.135 μB
SCF iter  20: F=-331600.004528 eV  dr2=1.73e-6  M=20.000 μB ∫|m|=20.129 μB
SCF converged after 20 iterations
Magnetization: 20.0000 μB (408.0000 up, 388.0000 down)
Absolute magnetization: 20.1265 μB (∫|ρ↑−ρ↓|, with the PAW one-centre terms)
E sigma→0 (E₀):  -331600.004528 eV

Our DFT code, spin-polarised r²SCAN+U with U in eV of Mn 2.53, polymorph S15, seeded moments: free atoms (some lines and columns)
Crystal: 48 atoms, lattice volume = 1729.408 Å³
Starting moments: Σ|m| = 12 μB on 4 of 48 sites
SCF iter   1: F=-329444.860390 eV  dr2=2.39e3  M=0.773 μB ∫|m|=1.566 μB
SCF iter   2: F=-331469.615205 eV  dr2=1.71e2  M=18.720 μB ∫|m|=18.842 μB
SCF iter  10: F=-331599.339484 eV  dr2=1.18e0  M=20.000 μB ∫|m|=20.147 μB
SCF iter  18: F=-331600.026758 eV  dr2=1.27e-5  M=20.000 μB ∫|m|=20.138 μB
SCF converged after 18 iterations
Magnetization: 20.0000 μB (408.0000 up, 388.0000 down)
Absolute magnetization: 20.1358 μB (∫|ρ↑−ρ↓|, with the PAW one-centre terms)
E sigma→0 (E₀):  -331600.026758 eV

Our DFT code, spin-polarised r²SCAN+U with U in eV of Mn 2.53, polymorph S15, seeded moments: nominal charges (some lines and columns)
Crystal: 48 atoms, lattice volume = 1729.408 Å³
Starting moments: Σ|m| = 11.4 μB on 4 of 48 sites
SCF iter   1: dr2=2.39e3  M=0.699 μB ∫|m|=1.616 μB
SCF iter   2: dr2=5.32e2  M=11.663 μB ∫|m|=12.468 μB
SCF iter  10: F=-331599.521799 eV  dr2=6.67e-1  M=20.000 μB ∫|m|=20.197 μB
SCF iter  19: F=-331600.026757 eV  dr2=2.14e-5  M=20.000 μB ∫|m|=20.138 μB
SCF converged after 19 iterations
Magnetization: 20.0000 μB (408.0000 up, 388.0000 down)
Absolute magnetization: 20.1361 μB (∫|ρ↑−ρ↓|, with the PAW one-centre terms)
E sigma→0 (E₀):  -331600.026757 eV

Our DFT code, spin-polarised r²SCAN+U with U in eV of Mn 2.53, polymorph S15, seeded moments: last state (some lines and columns)
Crystal: 48 atoms, lattice volume = 1729.408 Å³
Starting moments: Σ|m| = 19.11 μB on 4 of 48 sites
SCF iter   1: dr2=2.38e3  M=0.991 μB ∫|m|=2.767 μB
SCF iter   2: dr2=1.28e2  M=20.000 μB ∫|m|=20.025 μB
SCF iter   8: dr2=4.54e-2  M=20.000 μB ∫|m|=20.140 μB
SCF iter  15: F=-331600.026759 eV  dr2=5.03e-6  M=20.000 μB ∫|m|=20.138 μB
SCF converged after 15 iterations
Magnetization: 20.0000 μB (408.0000 up, 388.0000 down)
Absolute magnetization: 20.1359 μB (∫|ρ↑−ρ↓|, with the PAW one-centre terms)
E sigma→0 (E₀):  -331600.026759 eV

Our DFT code, spin-polarised r²SCAN+U with U in eV of Mn 2.54, polymorph S19, seeded moments: free atoms (some lines and columns)
Crystal: 24 atoms, lattice volume = 864.690 Å³
Starting moments: Σ|m| = 6 μB on 2 of 24 sites
SCF iter   1: F=-164742.730709 eV  dr2=1.17e3  M=0.544 μB ∫|m|=0.985 μB
SCF iter   2: F=-165751.387527 eV  dr2=6.81e1  M=9.985 μB ∫|m|=10.003 μB
SCF iter   8: F=-165799.917744 eV  dr2=1.24e-1  M=10.000 μB ∫|m|=10.068 μB
SCF iter  14: F=-165799.966092 eV  dr2=1.15e-5  M=10.000 μB ∫|m|=10.071 μB
SCF converged after 14 iterations
Magnetization: 10.0000 μB (204.0000 up, 194.0000 down)
Absolute magnetization: 10.0697 μB (∫|ρ↑−ρ↓|, with the PAW one-centre terms)
E sigma→0 (E₀):  -165799.966092 eV

Our DFT code, spin-polarised r²SCAN+U with U in eV of Mn 2.54, polymorph S19, seeded moments: nominal charges (some lines and columns)
Crystal: 24 atoms, lattice volume = 864.690 Å³
Starting moments: Σ|m| = 5.7 μB on 2 of 24 sites
SCF iter   1: dr2=1.17e3  M=0.509 μB ∫|m|=0.996 μB
SCF iter   2: dr2=2.57e2  M=5.697 μB ∫|m|=6.353 μB
SCF iter  11: F=-165799.751661 eV  dr2=3.25e-1  M=10.000 μB ∫|m|=10.090 μB
SCF iter  20: F=-165799.966093 eV  dr2=1.19e-5  M=10.000 μB ∫|m|=10.071 μB
SCF converged after 20 iterations
Magnetization: 10.0000 μB (204.0000 up, 194.0000 down)
Absolute magnetization: 10.0698 μB (∫|ρ↑−ρ↓|, with the PAW one-centre terms)
E sigma→0 (E₀):  -165799.966093 eV

Our DFT code, spin-polarised r²SCAN+U with U in eV of Mn 2.54, polymorph S19, seeded moments: last state (some lines and columns)
Crystal: 24 atoms, lattice volume = 864.690 Å³
Starting moments: Σ|m| = 9.54 μB on 2 of 24 sites
SCF iter   1: dr2=1.17e3  M=0.734 μB ∫|m|=1.541 μB
SCF iter   2: dr2=6.38e1  M=10.000 μB ∫|m|=10.017 μB
SCF iter   8: dr2=2.56e-2  M=10.000 μB ∫|m|=10.071 μB
SCF iter  14: F=-165799.966091 eV  dr2=1.04e-5  M=10.000 μB ∫|m|=10.071 μB
SCF converged after 14 iterations
Magnetization: 10.0000 μB (204.0000 up, 194.0000 down)
Absolute magnetization: 10.0697 μB (∫|ρ↑−ρ↓|, with the PAW one-centre terms)
E sigma→0 (E₀):  -165799.966091 eV

Our DFT code, spin-polarised r²SCAN+U with U in eV of Mn 2.5, polymorph S25, seeded moments: free atoms (some lines and columns)
Crystal: 24 atoms, lattice volume = 876.725 Å³
Starting moments: Σ|m| = 6 μB on 2 of 24 sites
SCF iter   1: F=-164672.580696 eV  dr2=1.25e3  M=0.410 μB ∫|m|=0.822 μB
SCF iter   2: F=-165736.408476 eV  dr2=8.39e1  M=9.334 μB ∫|m|=9.382 μB
SCF iter  10: F=-165799.745640 eV  dr2=4.11e-1  M=10.000 μB ∫|m|=10.063 μB
SCF iter  18: F=-165799.993709 eV  dr2=1.42e-5  M=10.000 μB ∫|m|=10.060 μB
SCF converged after 18 iterations
Magnetization: 10.0000 μB (204.0000 up, 194.0000 down)
Absolute magnetization: 10.0577 μB (∫|ρ↑−ρ↓|, with the PAW one-centre terms)
E sigma→0 (E₀):  -165799.993709 eV

Our DFT code, spin-polarised r²SCAN+U with U in eV of Mn 2.5, polymorph S25, seeded moments: nominal charges (some lines and columns)
Crystal: 24 atoms, lattice volume = 876.725 Å³
Starting moments: Σ|m| = 5.7 μB on 2 of 24 sites
SCF iter   1: dr2=1.24e3  M=0.361 μB ∫|m|=0.816 μB
SCF iter   2: dr2=2.52e2  M=5.965 μB ∫|m|=6.134 μB
SCF iter  11: F=-165799.668734 eV  dr2=5.54e-1  M=10.000 μB ∫|m|=10.059 μB
SCF iter  20: F=-165799.993711 eV  dr2=6.34e-6  M=10.000 μB ∫|m|=10.060 μB
SCF converged after 20 iterations
Magnetization: 10.0000 μB (204.0000 up, 194.0000 down)
Absolute magnetization: 10.0579 μB (∫|ρ↑−ρ↓|, with the PAW one-centre terms)
E sigma→0 (E₀):  -165799.993711 eV

Our DFT code, spin-polarised r²SCAN+U with U in eV of Mn 2.5, polymorph S25, seeded moments: last state (some lines and columns)
Crystal: 24 atoms, lattice volume = 876.725 Å³
Starting moments: Σ|m| = 9.56 μB on 2 of 24 sites
SCF iter   1: dr2=1.24e3  M=0.569 μB ∫|m|=1.294 μB
SCF iter   2: dr2=6.55e1  M=9.907 μB ∫|m|=10.002 μB
SCF iter   9: dr2=2.02e-1  M=10.000 μB ∫|m|=10.062 μB
SCF iter  17: F=-165799.993711 eV  dr2=4.68e-6  M=10.000 μB ∫|m|=10.060 μB
SCF converged after 17 iterations
Magnetization: 10.0000 μB (204.0000 up, 194.0000 down)
Absolute magnetization: 10.0578 μB (∫|ρ↑−ρ↓|, with the PAW one-centre terms)
E sigma→0 (E₀):  -165799.993711 eV

Our DFT code, spin-polarised r²SCAN+U with U in eV of Mn 2.49, polymorph S3, seeded moments: free atoms (some lines and columns)
Crystal: 24 atoms, lattice volume = 868.003 Å³
Starting moments: Σ|m| = 6 μB on 2 of 24 sites
SCF iter   1: F=-164192.034500 eV  dr2=1.74e3  M=0.893 μB ∫|m|=1.166 μB
SCF iter   2: F=-165732.637663 eV  dr2=9.23e1  M=9.366 μB ∫|m|=9.445 μB
SCF iter  10: F=-165799.671302 eV  dr2=5.49e-1  M=10.000 μB ∫|m|=10.058 μB
SCF iter  18: F=-165799.977111 eV  dr2=9.20e-6  M=10.000 μB ∫|m|=10.055 μB
SCF converged after 18 iterations
Magnetization: 10.0000 μB (204.0000 up, 194.0000 down)
Absolute magnetization: 10.0532 μB (∫|ρ↑−ρ↓|, with the PAW one-centre terms)
E sigma→0 (E₀):  -165799.977111 eV

Our DFT code, spin-polarised r²SCAN+U with U in eV of Mn 2.49, polymorph S3, seeded moments: nominal charges (some lines and columns)
Crystal: 24 atoms, lattice volume = 868.003 Å³
Starting moments: Σ|m| = 5.7 μB on 2 of 24 sites
SCF iter   1: dr2=1.71e3  M=0.651 μB ∫|m|=0.935 μB
SCF iter   2: dr2=2.48e2  M=5.725 μB ∫|m|=6.057 μB
SCF iter  11: F=-165799.381535 eV  dr2=1.05e0  M=10.000 μB ∫|m|=10.056 μB
SCF iter  20: F=-165799.977110 eV  dr2=1.44e-5  M=10.000 μB ∫|m|=10.056 μB
SCF converged after 20 iterations
Magnetization: 10.0000 μB (204.0000 up, 194.0000 down)
Absolute magnetization: 10.0534 μB (∫|ρ↑−ρ↓|, with the PAW one-centre terms)
E sigma→0 (E₀):  -165799.977110 eV

Our DFT code, spin-polarised r²SCAN+U with U in eV of Mn 2.49, polymorph S3, seeded moments: last state (some lines and columns)
Crystal: 24 atoms, lattice volume = 868.003 Å³
Starting moments: Σ|m| = 9.56 μB on 2 of 24 sites
SCF iter   1: dr2=1.76e3  M=1.151 μB ∫|m|=1.547 μB
SCF iter   2: dr2=1.60e3  M=0.770 μB ∫|m|=1.094 μB
SCF iter  11: F=-165799.758362 eV  dr2=3.67e-1  M=10.000 μB ∫|m|=10.060 μB
SCF iter  20: F=-165799.977112 eV  dr2=2.95e-6  M=10.000 μB ∫|m|=10.056 μB
SCF converged after 20 iterations
Magnetization: 10.0000 μB (204.0000 up, 194.0000 down)
Absolute magnetization: 10.0533 μB (∫|ρ↑−ρ↓|, with the PAW one-centre terms)
E sigma→0 (E₀):  -165799.977112 eV
